# A search for hops corrected by DFT for F1-3: KTlV6Ag2Au2O18

Its self-consistent runs
| Program | Functional | Cutoff (eV) | Cell | Å³/atom | k-points | Energy (eV) | Pressure (GPa) | Largest force (eV/Å) |
| --- | --- | --- | --- | --- | --- | --- | --- | --- |
| VASP | r2scan+rvv10 (charge -1) | 600 | K2Tl2Ag3Au4V12O36 | 13.692 | 1 | −888.16920 | 1.863 | 0.2197 |
| VASP | r2scan+rvv10 (charge -1) | 600 | K2Tl2Ag3Au4V12O36 | 13.692 | 1 | −888.19168 | 1.588 | 0.0764 |
| VASP | r2scan+rvv10 (charge -1) | 600 | K2Tl2Ag3Au4V12O36 | 13.692 | 1 | −888.01721 | 1.670 | 0.1733 |
| VASP | r2scan+rvv10 (charge -1) | 600 | K2Tl2Ag3Au4V12O36 | 13.692 | 1 | −888.03860 | 1.455 | 0.0532 |
| VASP | r2scan+rvv10 (charge -1) | 600 | K2Tl2Ag3Au4V12O36 | 13.692 | 1 | −887.59084 | 2.186 | 0.2404 |
| VASP | r2scan+rvv10 (charge -1) | 600 | K2Tl2Ag3Au4V12O36 | 13.692 | 1 | −887.62827 | 1.926 | 0.0934 |
| VASP | r2scan+rvv10 (charge -1) | 600 | K2Tl2Ag3Au4V12O36 | 13.692 | 1 | −887.57441 | 2.084 | 0.1824 |
| VASP | r2scan+rvv10 (charge -1) | 600 | K2Tl2Ag3Au4V12O36 | 13.692 | 1 | −887.61641 | 1.835 | 0.0951 |
| VASP | r2scan+rvv10 (charge -1) | 600 | K2Tl2Ag3Au4V12O36 | 13.692 | 1 | −887.61907 | 2.076 | 0.2804 |
| VASP | r2scan+rvv10 (charge -1) | 600 | K2Tl2Ag3Au4V12O36 | 13.692 | 1 | −887.64697 | 1.897 | 0.0524 |
| VASP | r2scan+rvv10 (charge -1) | 600 | K2Tl2Ag3Au4V12O36 | 13.692 | 1 | −887.79504 | 2.036 | 0.1762 |
| VASP | r2scan+rvv10 (charge -1) | 600 | K2Tl2Ag3Au4V12O36 | 13.692 | 1 | −887.81076 | 1.803 | 0.0788 |
| VASP | r2scan+rvv10 (charge -1) | 600 | K2Tl2Ag3Au4V12O36 | 13.692 | 1 | −887.58093 | 2.213 | 0.2376 |
| VASP | r2scan+rvv10 (charge -1) | 600 | K2Tl2Ag3Au4V12O36 | 13.692 | 1 | −887.62761 | 1.906 | 0.1000 |
